# A search for the easiest hydrolysis for S40: Na2Li2TiSiF12

Its self-consistent runs, the preliminary ones and those for corrections included. Energies and band edges depend on the cutoff and k-points, and different programs and functionals share no zero
| Program | Functional | Cutoff (eV) | Cell | Å³/atom | k-points | Energy (eV) | Pressure (GPa) | Largest force (eV/Å) |
| --- | --- | --- | --- | --- | --- | --- | --- | --- |
| VASP | r2scan+rvv10 (spin) | 500 | Li4Ti2F12 | 10.523 | 9 | −143.53589 |  | 0.0385 |
| VASP | r2scan+rvv10 | 600 | Li4Ti2F12 | 10.349 | 6 | −143.55449 | −0.008 | 0.0038 |
| VASP | r2scan+rvv10 | 600 | Li4Ti2F12 | 10.349 | 18 | −143.55454 | −0.084 | 0.0045 |
| VASP | r2scan+rvv10 (spin) | 500 | Li6Si3F18 | 9.631 | 10 | −193.22215 |  | 0.0430 |
| VASP | r2scan+rvv10 | 600 | Li6Si3F18 | 9.460 | 6 | −193.21027 | −0.025 | 0.0088 |
| VASP | r2scan+rvv10 | 600 | Li6Si3F18 | 9.460 | 19 | −193.21031 | −0.156 | 0.0083 |
| VASP | r2scan+rvv10 (spin) | 500 | Na6Ti3F18 | 13.632 | 6 | −209.46399 |  | 0.0530 |
| VASP | r2scan+rvv10 | 600 | Na6Ti3F18 | 13.264 | 3 | −209.42937 | 0.018 | 0.0052 |
| VASP | r2scan+rvv10 | 600 | Na6Ti3F18 | 13.264 | 14 | −209.43341 | 0.083 | 0.0051 |
| VASP | r2scan+rvv10 | 600 | O1H2 | 650.000 | 1 | −15.06426 | −0.002 | 0.0012 |
| VASP | r2scan+rvv10 | 600 | O1H2 | 650.000 | 1 | −15.06427 | −0.002 | 0.0012 |
| VASP | r2scan+rvv10 | 600 | F1H1 | 975.000 | 1 | −9.02222 | 0.001 | 0.0004 |
| VASP | r2scan+rvv10 (spin) | 500 | Li1H1F2 | 8.334 | 28 | −23.05743 |  | 0.1039 |
| VASP | r2scan+rvv10 | 600 | Li1H1F2 | 8.149 | 16 | −23.04864 | 0.025 | 0.0003 |
| VASP | r2scan+rvv10 | 600 | Li1H1F2 | 8.149 | 80 | −23.04884 | −0.257 | 0.0013 |
| VASP | r2scan+rvv10 (spin) | 500 | Si4H4O10 | 12.415 | 9 | −148.35507 |  | 0.1113 |
| VASP | r2scan+rvv10 | 600 | Si4H4O10 | 12.088 | 7 | −148.42636 | −0.020 | 0.0044 |
| VASP | r2scan+rvv10 | 600 | Si4H4O10 | 12.088 | 31 | −148.42720 | −0.042 | 0.0064 |
| VASP | r2scan+rvv10 (spin) | 500 | Na2Ti1H2F8 | 11.196 | 14 | −89.13137 |  | 0.1458 |
| VASP | r2scan+rvv10 | 600 | Na2Ti1H2F8 | 10.770 | 10 | −89.16604 | −0.005 | 0.0076 |
| VASP | r2scan+rvv10 | 600 | Na2Ti1H2F8 | 10.770 | 46 | −89.16704 | 0.035 | 0.0078 |
| VASP | r2scan+rvv10 (spin) | 500 | F12H8Li4 | 8.421 | 12 | −130.56890 |  | 0.1755 |
| VASP | r2scan+rvv10 | 600 | F12H8Li4 | 7.961 | 9 | −130.67247 | −0.023 | 0.0252 |
| VASP | r2scan+rvv10 | 600 | F12H8Li4 | 7.961 | 30 | −130.67184 | −0.221 | 0.0123 |
| VASP | r2scan+rvv10 (spin) | 500 | Na6Li2Ti4F24 | 12.930 | 6 | −281.24898 |  | 0.0505 |
| VASP | r2scan+rvv10 | 600 | Na6Li2Ti4F24 | 12.587 | 3 | −281.21520 | 0.011 | 0.0094 |
| VASP | r2scan+rvv10 | 600 | Na6Li2Ti4F24 | 12.587 | 12 | −281.22526 | 0.100 | 0.0095 |
